# Powder patterns and thermal motion: GdTlSnS4, polymorph S16

DFT here is VASP in r²SCAN+rVV10.

The nominal charges in GdTlSnS4 are Gd +3, Tl +1, Sn +4 and S -2.

Conventional cell of polymorph S16 at 300 K, from DFT's static cell and the learned potential's expansion by zero-point and thermal motion together
| Space group | a (Å) | b | c | α (°) | β | γ |
| --- | --- | --- | --- | --- | --- | --- |
| P1 | 3.823 | 11.361 | 15.805 | 88.5 | 90.0 | 89.9 |

Its highest X-ray peaks from 2θ = 3.1° to 70°, simulated for a wavelength of 1.5406 Å and lines 0.12° wide, each given by the reflection that adds the most at its top
| h k l | d (Å) | 2θ (°) | Peak's height (highest = 100) |
| --- | --- | --- | --- |
| 0 0 4 | 3.950 | 22.49 | 60 |
| 0 3 2 | 3.449 | 25.81 | 72 |
| 0 3 −2 | 3.381 | 26.34 | 72 |
| 1 −1 2 | 3.282 | 27.15 | 100 |
| 1 1 −4 | 2.660 | 33.67 | 43 |
| 1 2 4 | 2.492 | 36.02 | 46 |

Mean square displacements in S16 at 300 K, in the learned potential (Å²)
| S | Sn | Gd | Tl |
| --- | --- | --- | --- |
| 0.0116 | 0.0103 | 0.0069 | 0.0272 |

Limits and warnings
Texture, absorption, anomalous scattering and diffuse scattering are left out.
The peaks' angles have no error bar, since the learned potential's relaxed structure is too far from DFT's for their lines to be compared.
The neutron pattern is the nuclei's alone, with no magnetic lines.
Neutrons are strongly absorbed by natural Gd, and that absorption is left out.
For these phonons DFT's structure of S16 was relaxed afresh in the learned potential, which changed it by −1.6% in volume and up to 1.72 Å in an atom's place. Only the thermal motion and expansion come from the result, which can differ from the search's structure too.
For Tl in S16 41% of the rms force isn't harmonic at 300 K, so that element's motion is rough from there.
No separate long-range electric term is added to the phonons, so the splitting of longitudinal from transverse optical modes is missing at Γ and rough near it.


Relaxed in the learned potential, S16 has the same structure as S1 and S2, with no atom over 0.01 Å from its counterpart. So the
  thermal motion and expansion here are that one structure's, and can't tell those polymorphs apart.